# A search for the first reaction for F1-1: Rb2Sr2AsN

Its self-consistent runs, the preliminary ones and those for corrections included. Energies and band edges depend on the cutoff and k-points, and different programs and functionals share no zero
| Program | Functional | Cutoff (eV) | Cell | Å³/atom | k-points | Energy (eV) | Pressure (GPa) | Largest force (eV/Å) |
| --- | --- | --- | --- | --- | --- | --- | --- | --- |
| VASP | r2scan+rvv10 (spin) | 500 | Sr1N2 | 15.262 | 18 | −39.55209 |  | 0.2235 |
| VASP | r2scan+rvv10 (spin) | 600 | Sr1N2 | 14.934 | 27 | −39.58406 | 0.056 | 0.0130 |
| VASP | r2scan+rvv10 | 500 | Sr1N2 | 14.934 | 66 | −39.58064 |  | 0.0143 |
| VASP | r2scan+rvv10 (spin) | 500 | Sr1N2 | 14.934 | 66 | −39.58064 |  | 0.0153 |
| VASP | r2scan+rvv10 (spin) | 500 | Sr1N2 | 14.934 | 66 | −39.58064 |  | 0.0146 |
| VASP | r2scan+rvv10 (spin) | 600 | Sr1N2 | 14.934 | 219 | −39.58200 | −0.120 | 0.0452 |
| VASP | r2scan+rvv10 (spin) | 600 | Sr1N2 | 14.934 | 219 | −39.58205 | −0.131 | 0.0435 |
| VASP | r2scan+rvv10 (spin) | 500 | Sr12As4N4 | 26.382 | 6 | −350.45372 |  | 0.0481 |
| VASP | r2scan+rvv10 | 600 | Sr12As4N4 | 26.043 | 5 | −350.45092 | −0.015 | 0.0013 |
| VASP | r2scan+rvv10 | 600 | Sr12As4N4 | 26.043 | 12 | −350.49207 | 0.016 | 0.0058 |
| VASP | r2scan+rvv10 (spin) | 500 | As4Rb4Sr4 | 35.744 | 6 | −210.81154 |  | 0.0309 |
| VASP | r2scan+rvv10 | 600 | As4Rb4Sr4 | 35.144 | 6 | −210.82237 | 0.008 | 0.0054 |
| VASP | r2scan+rvv10 | 600 | As4Rb4Sr4 | 35.144 | 16 | −210.83335 | 0.023 | 0.0097 |
| VASP | r2scan+rvv10 (spin) | 500 | Sr2N4 | 15.382 | 20 | −79.20417 |  | 0.1830 |
| VASP | r2scan+rvv10 | 600 | Sr2N4 | 15.012 | 30 | −79.19441 | −0.028 | 0.0132 |
| VASP | r2scan+rvv10 | 600 | Sr2N4 | 15.012 | 141 | −79.20358 | −0.113 | 0.0501 |
| VASP | r2scan+rvv10 (spin) | 500 | Ca10F5 | 28.522 | 6 | −161.09037 |  | 0.1513 |
| VASP | r2scan+rvv10 (spin) | 600 | Ca10F5 | 28.148 | 13 | −161.16104 | 0.003 | 0.0230 |
| VASP | r2scan+rvv10 | 500 | Ca10F5 | 28.148 | 21 | −160.84771 |  | 0.0881 |
| VASP | r2scan+rvv10 (spin) | 500 | Ca10F5 | 28.148 | 21 | −161.13128 |  | 0.0379 |
| VASP | r2scan+rvv10 (spin) | 600 | Ca10F5 | 28.148 | 36 | −161.15325 | −0.020 | 0.0397 |
| VASP | r2scan+rvv10 (spin) | 500 | Ca2F6 | 11.819 | 18 | −65.28829 |  | 0.0969 |
| VASP | r2scan+rvv10 (spin) | 600 | Ca2F6 | 11.754 | 32 | −65.27925 | −0.020 | 0.0066 |
| VASP | r2scan+rvv10 | 500 | Ca2F6 | 11.754 | 48 | −65.31796 |  | 0.0133 |
| VASP | r2scan+rvv10 (spin) | 500 | Ca2F6 | 11.754 | 48 | −65.28390 |  | 0.0110 |
| VASP | r2scan+rvv10 (spin) | 500 | Ca2F6 | 11.754 | 48 | −65.28541 |  | 0.0081 |
| VASP | r2scan+rvv10 (spin) | 500 | Ca2F6 | 11.754 | 48 | −65.31796 |  | 0.0141 |
| VASP | r2scan+rvv10 (spin) | 500 | Ca4F12 | 11.754 | 42 | −130.63603 |  | 0.0121 |
| VASP | r2scan+rvv10 (spin) | 500 | Ca2F6 | 11.754 | 53 | −65.28646 |  | 0.0108 |
| VASP | r2scan+rvv10 (spin) | 500 | Ca4F12 | 11.754 | 28 | −130.64431 |  | 0.0169 |
| VASP | r2scan+rvv10 | 600 | Ca2F6 | 11.754 | 138 | −65.28955 | −0.586 | 0.0094 |
| VASP | r2scan+rvv10 (spin) | 500 | Ca1F2 | 13.533 | 10 | −30.16720 |  | 0.0000 |
| VASP | r2scan+rvv10 | 600 | Ca1F2 | 13.219 | 8 | −30.17696 | 0.033 | 0.0000 |
| VASP | r2scan+rvv10 | 600 | Ca1F2 | 13.219 | 29 | −30.17707 | 0.015 | 0.0000 |
| VASP | r2scan+rvv10 (spin) | 500 | Ca4F8 | 12.305 | 12 | −120.42224 |  | 0.0464 |
| VASP | r2scan+rvv10 | 600 | Ca4F8 | 12.062 | 10 | −120.42164 | −0.067 | 0.0078 |
| VASP | r2scan+rvv10 | 600 | Ca4F8 | 12.062 | 36 | −120.42181 | −0.007 | 0.0057 |
| VASP | r2scan+rvv10 (spin) | 500 | Ca2F4 | 15.940 | 12 | −59.77253 |  | 0.0643 |
| VASP | r2scan+rvv10 | 600 | Ca2F4 | 15.615 | 9 | −59.76114 | 0.025 | 0.0021 |
| VASP | r2scan+rvv10 | 600 | Ca2F4 | 15.615 | 33 | −59.76117 | 0.016 | 0.0021 |
| VASP | r2scan+rvv10 (spin) | 500 | Sr1F2 | 16.284 | 10 | −38.01568 |  | 0.0000 |
| VASP | r2scan+rvv10 | 600 | Sr1F2 | 15.960 | 8 | −38.01176 | 0.040 | 0.0000 |
| VASP | r2scan+rvv10 | 600 | Sr1F2 | 15.960 | 22 | −38.01267 | 0.046 | 0.0000 |
| VASP | r2scan+rvv10 (spin) | 500 | Ca4N2F2 | 15.384 | 9 | −88.86934 |  | 0.0836 |
| VASP | r2scan+rvv10 | 600 | Ca4N2F2 | 15.034 | 8 | −88.90296 | 0.027 | 0.0076 |
| VASP | r2scan+rvv10 | 600 | Ca4N2F2 | 15.034 | 22 | −88.90467 | 0.041 | 0.0058 |
| VASP | r2scan+rvv10 (spin) | 500 | Ca2N1F1 | 15.447 | 16 | −44.42121 |  | 0.1257 |
| VASP | r2scan+rvv10 | 600 | Ca2N1F1 | 15.061 | 8 | −44.43946 | 0.029 | 0.0012 |
| VASP | r2scan+rvv10 | 600 | Ca2N1F1 | 15.061 | 49 | −44.44109 | 0.028 | 0.0041 |
